# A pull to the peak of the stress for Yb: Yb8Sm4Eu15

Its self-consistent runs, the preliminary ones and those for corrections included. Energies and band edges depend on the program, functional, cutoff and k-points. This build of our DFT code has its own zero of energy, so its totals and levels can't be compared with an earlier build's, and its gaps can differ too
| Program | Functional | Cutoff (eV) | Cell | Å³/atom | k-points | Energy (eV) | Pressure (GPa) | Largest force (eV/Å) |
| --- | --- | --- | --- | --- | --- | --- | --- | --- |
| Our DFT code | r2scan+rvv10 | 500 | Yb2 | 33.719 | 120 | −2.21124 | 0.005 | 0.0000 |
| Our DFT code | r2scan+rvv10 | 500 | Yb2 | 33.738 | 222 | −2.21147 | −0.000 | 0.0000 |
| Our DFT code | r2scan+rvv10 | 500 | Yb2 | 33.885 | 448 | −2.21027 | −0.095 | 0.0000 |
| Our DFT code | r2scan+rvv10 | 500 | Yb2 | 34.367 | 448 | −2.20991 | −0.365 | 0.0000 |
| Our DFT code | r2scan+rvv10 | 500 | Yb2 | 34.044 | 448 | −2.21041 | −0.186 | 0.0000 |
| Our DFT code | r2scan+rvv10 | 500 | Yb2 | 34.956 | 448 | −2.19340 | −0.640 | 0.0000 |
| Our DFT code | r2scan+rvv10 | 500 | Yb2 | 35.024 | 448 | −2.19344 | −0.675 | 0.0000 |
| Our DFT code | r2scan+rvv10 | 500 | Yb2 | 36.329 | 448 | −2.14484 | −1.173 | 0.0000 |
| Our DFT code | r2scan+rvv10 | 500 | Yb2 | 36.449 | 448 | −2.14493 | −1.229 | 0.0000 |
| Our DFT code | r2scan+rvv10 | 500 | Yb2 | 37.881 | 448 | −2.06990 | −1.684 | 0.0000 |
| Our DFT code | r2scan+rvv10 | 500 | Yb2 | 37.943 | 448 | −2.06992 | −1.710 | 0.0000 |
| Our DFT code | r2scan+rvv10 | 500 | Yb2 | 39.448 | 448 | −1.97349 | −2.054 | 0.0000 |
| Our DFT code | r2scan+rvv10 | 500 | Yb2 | 40.962 | 448 | −1.86207 | −2.265 | 0.0000 |
| Our DFT code | r2scan+rvv10 | 500 | Yb2 | 42.488 | 448 | −1.74141 | −2.370 | 0.0000 |
| Our DFT code | r2scan+rvv10 | 500 | Yb2 | 42.574 | 448 | −1.74145 | −2.396 | 0.0000 |
| Our DFT code | r2scan+rvv10 | 500 | Yb2 | 44.201 | 448 | −1.61646 | −2.447 | 0.0000 |
| Our DFT code | r2scan+rvv10 | 500 | Yb2 | 45.845 | 448 | −1.49143 | −2.441 | 0.0000 |
| Our DFT code | r2scan+rvv10 | 500 | Yb2 | 45.647 | 448 | −1.49159 | −2.388 | 0.0000 |
| Our DFT code | r2scan+rvv10 | 500 | Yb2 | 47.098 | 448 | −1.37024 | −2.291 | 0.0000 |
